# The removal of an element for S4: Sr2HSN

Its self-consistent runs, the preliminary ones and those for corrections included. Energies and band edges depend on the cutoff and k-points, and different programs and functionals share no zero
| Program | Functional | Cutoff (eV) | Cell | Å³/atom | k-points | Energy (eV) | Pressure (GPa) | Largest force (eV/Å) |
| --- | --- | --- | --- | --- | --- | --- | --- | --- |
| VASP | r2scan+rvv10 (spin) | 500 | Sr4N2S2 | 23.459 | 12 | −122.50554 |  | 0.2756 |
| VASP | r2scan+rvv10 (spin) | 600 | Sr4N2S2 | 23.300 | 16 | −122.19362 | −0.046 | 0.0097 |
| VASP | r2scan+rvv10 (spin) | 600 | Sr4N2S2 | 23.328 | 28 | −122.18763 | 0.005 | 0.0026 |
| VASP | r2scan+rvv10 (spin) | 500 | Sr4N2S2 | 24.104 | 12 | −122.38426 |  | 0.2151 |
| VASP | r2scan+rvv10 (spin) | 600 | Sr4N2S2 | 23.255 | 12 | −122.64387 | −0.012 | 0.0120 |
| VASP | r2scan+rvv10 (spin) | 600 | Sr4N2S2 | 23.240 | 16 | −122.65254 | 0.004 | 0.0019 |
| VASP | r2scan+rvv10 | 500 | Sr4N2S2 | 23.328 | 36 | −121.61385 |  | 0.2748 |
| VASP | r2scan+rvv10 (spin) | 500 | Sr4N2S2 | 23.328 | 36 | −122.18591 |  | 0.0168 |
| VASP | r2scan+rvv10 (spin) | 500 | Sr4N2S2 | 23.328 | 36 | −122.09261 |  | 0.1461 |
| VASP | r2scan+rvv10 (spin) | 500 | Sr8N4S4 | 23.328 | 24 | −244.12647 |  | 0.2272 |
| VASP | r2scan+rvv10 (spin) | 500 | Sr8N4S4 | 23.328 | 24 | −244.79318 |  | 0.1728 |
| VASP | r2scan+rvv10 (spin) | 500 | Sr8N4S4 | 23.328 | 25 | −244.94302 |  | 0.3897 |
| VASP | r2scan+rvv10 (spin) | 500 | Sr4N2S2 | 23.328 | 36 | −122.39585 |  | 0.1719 |
| VASP | r2scan+rvv10 (spin) | 500 | Sr8N4S4 | 23.328 | 24 | −244.19108 |  | 0.1508 |
| VASP | r2scan+rvv10 (spin) | 500 | Sr8N4S4 | 23.328 | 25 | −244.93372 |  | 0.4431 |
| VASP | r2scan+rvv10 (spin) | 600 | Sr4N2S2 | 23.132 | 60 | −122.43291 | 0.003 | 0.0010 |
| VASP | r2scan+rvv10 (spin) | 600 | Sr8N4S4 | 23.164 | 12 | −244.94466 | −0.002 | 0.0024 |
| VASP | r2scan+rvv10 (spin) | 600 | Sr8N4S4 | 23.201 | 12 | −245.29953 | −0.004 | 0.0019 |
| VASP | r2scan+rvv10 (spin) | 600 | Sr8N4S4 | 23.196 | 20 | −245.30056 | −0.000 | 0.0036 |
| VASP | r2scan+rvv10 (spin) | 600 | Sr8N4S4 | 23.200 | 12 | −245.29954 | −0.002 | 0.0022 |
| VASP | r2scan+rvv10 (spin) | 600 | Sr8N4S4 | 23.197 | 20 | −245.30054 | −0.002 | 0.0042 |
| VASP | r2scan+rvv10 (spin) | 600 | Sr8N4S4 | 23.328 | 20 | −244.94380 | 0.042 | 0.3876 |
| VASP | r2scan+rvv10 (spin) | 500 | Sr4N2S2 | 23.204 | 30 | −122.65056 |  | 0.0206 |
| VASP | r2scan+rvv10 (spin) | 500 | Sr4N2S2 | 23.204 | 30 | −122.64032 |  | 0.0278 |
| VASP | r2scan+rvv10 (spin) | 500 | Sr8N4S4 | 23.204 | 24 | −245.31068 |  | 0.0247 |
| VASP | r2scan+rvv10 (spin) | 500 | Sr4N2S2 | 23.204 | 36 | −122.65059 |  | 0.0207 |
| VASP | r2scan+rvv10 (spin) | 500 | Sr8N4S4 | 23.204 | 24 | −245.29386 |  | 0.0230 |
| VASP | r2scan+rvv10 (spin) | 500 | Sr8N4S4 | 23.204 | 25 | −245.29331 |  | 0.0231 |
| VASP | r2scan+rvv10 (spin) | 600 | Sr8N4S4 | 23.235 | 10 | −245.31709 | 0.007 | 0.0008 |
| VASP | r2scan+rvv10 (spin) | 600 | Sr4N2S2 | 23.243 | 16 | −122.65255 | 0.000 | 0.0007 |
| VASP | r2scan+rvv10 (spin) | 600 | Sr8N4S4 | 23.236 | 24 | −245.31595 | −0.001 | 0.0015 |
| VASP | r2scan+rvv10 (spin) | 600 | Sr4N2S2 | 23.243 | 36 | −122.65278 | 0.001 | 0.0009 |
| VASP | r2scan+rvv10 (spin) | 500 | Sr8N4S4 | 23.196 | 25 | −245.30612 |  | 0.0047 |
| VASP | r2scan+rvv10 (spin) | 600 | Sr8N4S4 | 23.208 | 13 | −245.30699 | −0.003 | 0.0050 |
| VASP | r2scan+rvv10 (spin) | 600 | Sr8N4S4 | 23.205 | 20 | −245.30710 | −0.004 | 0.0073 |
| VASP | r2scan+rvv10 (spin) | 500 | Sr8N4S4 | 23.196 | 25 | −245.29112 |  | 0.0071 |
| VASP | r2scan+rvv10 (spin) | 500 | Sr8N4S4 | 23.196 | 25 | −245.29954 |  | 0.0046 |
| VASP | r2scan+rvv10 (spin) | 600 | Sr8N4S4 | 23.165 | 13 | −245.29269 | 0.007 | 0.0026 |
| VASP | r2scan+rvv10 (spin) | 600 | Sr8N4S4 | 23.163 | 20 | −245.29388 | −0.001 | 0.0025 |
| VASP | r2scan+rvv10 | 500 | Sr4N2S2 | 23.240 | 16 | −121.62539 |  | 0.1729 |
| VASP | r2scan+rvv10 (spin) | 500 | Sr4N2S2 | 23.240 | 16 | −122.65230 |  | 0.0138 |
| VASP | r2scan+rvv10 (spin) | 500 | Sr4N2S2 | 23.240 | 16 | −122.64262 |  | 0.0126 |
| VASP | r2scan+rvv10 (spin) | 500 | Sr8N4S4 | 23.240 | 10 | −245.31648 |  | 0.0126 |
| VASP | r2scan+rvv10 (spin) | 500 | Sr8N4S4 | 23.240 | 16 | −245.29651 |  | 0.0172 |
| VASP | r2scan+rvv10 (spin) | 500 | Sr4N2S2 | 23.240 | 22 | −122.65164 |  | 0.0139 |
| VASP | r2scan+rvv10 (spin) | 500 | Sr8N4S4 | 23.240 | 12 | −245.29742 |  | 0.0139 |
| VASP | r2scan+rvv10 (spin) | 500 | Sr8N4S4 | 23.240 | 12 | −245.29448 |  | 0.0198 |
| VASP | r2scan+rvv10 (spin) | 500 | Sr4N2S2 | 23.240 | 18 | −122.65143 |  | 0.0140 |
| VASP | r2scan+rvv10 (spin) | 500 | Sr8N4S4 | 23.240 | 10 | −245.30126 |  | 0.0164 |
| VASP | r2scan+rvv10 (spin) | 600 | Sr4N2S2 | 23.242 | 28 | −122.65279 | 0.000 | 0.0009 |
| VASP | r2scan+rvv10 (spin) | 600 | Sr8N4S4 | 23.221 | 10 | −245.31700 | 0.024 | 0.0080 |
| VASP | r2scan+rvv10 (spin) | 600 | Sr8N4S4 | 23.236 | 10 | −245.31708 | −0.003 | 0.0019 |
| VASP | r2scan+rvv10 (spin) | 600 | Sr8N4S4 | 23.236 | 21 | −245.31564 | 0.002 | 0.0036 |
| VASP | r2scan+rvv10 (spin) | 600 | Sr4N2S2 | 23.243 | 33 | −122.65263 | 0.001 | 0.0009 |
| VASP | r2scan+rvv10 (spin) | 500 | Sr4N4 | 21.489 | 11 | −119.86338 |  | 0.7629 |
| VASP | r2scan+rvv10 (spin) | 600 | Sr4N4 | 20.983 | 19 | −119.90008 | 0.001 | 0.0016 |
| VASP | r2scan+rvv10 | 500 | Sr4N4 | 20.983 | 50 | −119.73660 |  | 0.8739 |
| VASP | r2scan+rvv10 (spin) | 500 | Sr4N4 | 20.983 | 50 | −119.88643 |  | 0.1502 |
| VASP | r2scan+rvv10 (spin) | 500 | Sr8N8 | 20.983 | 50 | −240.01044 |  | 0.1950 |
| VASP | r2scan+rvv10 (spin) | 500 | Sr4N4 | 20.983 | 60 | −119.88529 |  | 0.0742 |
| VASP | r2scan+rvv10 (spin) | 500 | Sr8N8 | 20.983 | 25 | −239.81411 |  | 0.1646 |
| VASP | r2scan+rvv10 (spin) | 500 | Sr8N8 | 20.983 | 50 | −240.02913 |  | 0.2183 |
| VASP | r2scan+rvv10 | 600 | Sr4N4 | 21.091 | 19 | −119.78243 | 0.019 | 0.0162 |
| VASP | r2scan+rvv10 (spin) | 600 | Sr8N8 | 20.983 | 82 | −240.04972 | 0.081 | 0.1623 |
| VASP | r2scan+rvv10 | 600 | Sr4N4 | 21.091 | 91 | −119.77150 | 0.047 | 0.0374 |
| VASP | r2scan+rvv10 (spin) | 500 | Sr1S1 | 27.654 | 10 | −32.35465 |  | 0.0000 |
| VASP | r2scan+rvv10 | 600 | Sr1S1 | 27.255 | 8 | −32.35205 | −0.009 | 0.0000 |
| VASP | r2scan+rvv10 | 600 | Sr1S1 | 27.255 | 20 | −32.35775 | −0.011 | 0.0000 |
| VASP | r2scan+rvv10 (spin) | 600 | Sr8N4S4 | 23.236 | 24 | −245.31595 | 0.021 | 0.0014 |
